# HSE06 under pressure for S1: K3CrB2O6

Its self-consistent runs, the preliminary ones and those for corrections included. Energies and band edges depend on the cutoff and k-points, and different programs and functionals share no zero. A gap that is reported also takes in k-points off these meshes
| Program | Functional | Cutoff (eV) | Cell | Å³/atom | k-points | Energy (eV) | Band edges on its mesh (eV) | Pressure (GPa) | Largest force (eV/Å) |
| --- | --- | --- | --- | --- | --- | --- | --- | --- | --- |
| Our DFT code | r2scan+rvv10 (spin) | 500 | K6Cr2B4O12 | 13.269 | 48 | −23484.98641 | 6.1479 9.4262 | 0.117 | 0.0020 |
| Our DFT code | r2scan+rvv10 (spin) | 500 | K6Cr2B4O12 | 13.403 | 48 | −23484.98047 | 6.0520 9.3153 | −0.478 | 0.0004 |
| Our DFT code | r2scan+rvv10 (spin) | 500 | K6Cr2B4O12 | 13.403 | 48 | −23484.97896 | 6.0476 9.3127 | −0.429 | 0.0022 |
| Our DFT code | r2scan+rvv10 (spin) | 500 | K6Cr2B4O12 | 13.403 | 48 | −23484.97759 | 6.0183 9.2904 | −0.525 | 0.0013 |
| Our DFT code | r2scan+rvv10 (spin) | 500 | K6Cr2B4O12 | 13.269 | 48 | −23484.98051 | 6.1576 9.4512 | 0.208 | 0.0022 |
| Our DFT code | r2scan+rvv10 (spin) | 500 | K6Cr2B4O12 | 13.007 | 48 | −23484.95817 | 6.3659 9.6629 | 1.372 | 0.0018 |
| Our DFT code | r2scan+rvv10 (spin) | 500 | K6Cr2B4O12 | 13.537 | 48 | −23484.96750 | 5.9372 9.1988 | −0.998 | 0.0007 |
| Our DFT code | hse06 (spin) | 500 | K6Cr2B4O12 | 13.269 | 9 | −23439.42469 | 4.7728 10.0300 |  |  |
| Our DFT code | r2scan+rvv10 (spin) | 500 | K6Cr2B4O12 | 13.007 | 48 | −23484.95817 | 6.3658 9.6629 |  |  |
| Our DFT code | r2scan+rvv10 (spin) | 500 | K6Cr2B4O12 | 13.269 | 48 | −23484.98641 | 6.1479 9.4262 |  |  |
| Our DFT code | r2scan+rvv10 (spin) | 500 | K6Cr2B4O12 | 13.537 | 48 | −23484.96750 | 5.9371 9.1988 |  |  |
| Our DFT code | hse06 (spin) | 500 | K6Cr2B4O12 | 13.007 | 9 | −23439.31983 | 4.9962 10.2761 |  |  |
| Our DFT code | hse06 (spin) | 500 | K6Cr2B4O12 | 13.269 | 9 | −23439.42609 | 4.7794 10.0390 |  |  |
| Our DFT code | hse06 (spin) | 500 | K6Cr2B4O12 | 13.537 | 9 | −23439.48643 | 4.5701 9.8114 |  |  |
